# Thermal conductivity of the lattice: Mn3Sn2SO9, polymorph S3

The nominal charges in Mn3Sn2SO9 are Mn +4, Sn +4, S -2 and O -2.

Thermal conductivity of the lattice of polymorph S3, from three-phonon and isotope scattering in the learned potential (phono3py, relaxation times, with the terms between branches)
| T (K) | Mean over directions (W/(m K)) | Share from coherence between branches |
| --- | --- | --- |
| 100 | 9.28 | 0% |
| 200 | 4.06 | 4% |
| 300 | 2.78 | 10% |
| 600 | 1.69 | 26% |
| 900 | 1.36 | 38% |

At 300 K, in W/(m K)
| Mean | Error bar | Along a | Along b | Along c | Mean with 30 nm grains |
| --- | --- | --- | --- | --- | --- |
| 2.8 | ±1.1 | 3.76 | 3.14 | 1.77 | 1.71 |

Sources of the error bar of S3, added in quadrature
| Source | Arithmetic | Change (W/(m K)) |
| --- | --- | --- |
| Mesh, carried on to an endless one | (2.781 − 2.375)/(∛(500/196) − 1) | 1.108 |
| Range of the constants | 2.262 − 2.375 | −0.113 |

Diffusivity κ/C and effusivity √(κC) of S3, from the mean conductivity and the harmonic heat capacity
| T (K) | κ (W/(m K)) | C (MJ/(m³ K)) | Diffusivity (mm²/s) | Effusivity (W √s/(m² K)) |
| --- | --- | --- | --- | --- |
| 100 | 9.28 | 1.00 | 9.26 | 3050 |
| 300 | 2.78 | 2.30 | 1.21 | 2530 |
| 600 | 1.69 | 2.81 | 0.601 | 2180 |

The modes of S3 at 300 K, with medians weighted by the heat carried as particles
| Median frequency (THz) | Speed (km/s) | Lifetime (ps) | Mean free path (nm) |
| --- | --- | --- | --- |
| 1.6 | 2.54 | 8.3 | 22 |

Anharmonicity of S3
| T (K) | Width ÷ frequency, capped at 100%, mean by heat capacity | Heat capacity in overdamped modes | Anharmonic share of the rms force |
| --- | --- | --- | --- |
| 100 | 0.5% | 0.0% | 19% |
| 300 | 2.1% | 0.0% | 23% |
| 600 | 4.1% | 0.0% | 31% |

Limits and warnings
The bar is the mean's alone, and covers the mesh and the range of the third-order constants, but those constants weren't tested against DFT for S3. It doesn't cover the harmonic supercell's size, four-phonon scattering, the shift of frequencies with temperature or defects, which may matter more.
In S3 a coarser mesh changes the value at 300 K by −15%, so it isn't converged to better than that.
The potential has no spins, so magnetic order, its heat capacity and its coupling to the lattice are left out.
No separate long-range electric term is added to the phonons, so the splitting of longitudinal from transverse optical modes is missing at Γ and rough near it.
The values are for a perfect crystal, and assume that the phase survives at each temperature.

Wall time and hardware
The test of anharmonicity, the third-order constants and phono3py's three runs, in the learned potential, for S3 (15 atoms in the cell): 691 s on one H100 and 20 CPU cores, both shared with up to five other calculations.


